# A search for spin spirals for S53: NiH2BrN

Its self-consistent runs, the preliminary ones and those for corrections included. Energies and band edges depend on the cutoff and k-points, and different programs and functionals share no zero. A gap that is reported also takes in k-points off these meshes
| Program | Functional | Cutoff (eV) | Cell | Å³/atom | k-points | Energy (eV) | Band edges on its mesh (eV) | Pressure (GPa) | Largest force (eV/Å) |
| --- | --- | --- | --- | --- | --- | --- | --- | --- | --- |
| Our DFT code | r2scan+rvv10 (spin) | 500 | Ni8N8H16Br8 | 12.364 | 18 | −72432.09242 | 5.3211 6.2888 | −0.481 | 0.0312 |
| Our DFT code | r2scan+rvv10 (spin) | 500 | Ni4N4H8Br4 | 12.364 | 44 | −36215.93913 | 5.6110 6.3306 | −0.292 | 0.0911 |
| Our DFT code | r2scan+rvv10 (spin) | 500 | Ni4N4H8Br4 | 12.364 | 38 | −36215.96977 | 5.6323 6.3708 | −0.384 | 0.0537 |
| Our DFT code | r2scan+rvv10 (spin) | 500 | Ni8N8H16Br8 | 12.364 | 18 | −72431.81077 | 5.6323 6.3589 | −0.276 | 0.0476 |
| Our DFT code | r2scan+rvv10 (spin) | 500 | Ni8N8H16Br8 | 12.364 | 27 | −72431.94195 | 5.4606 6.3430 | −0.366 | 0.1239 |
| Our DFT code | r2scan+rvv10 (spin) | 500 | Ni8N8H16Br8 | 12.364 | 24 | −72431.95080 | 5.6007 6.2273 | −0.346 | 0.0893 |
| Our DFT code | r2scan+rvv10 (spin) | 500 | Ni8N8H16Br8 | 12.364 | 24 | −72431.86021 | 5.6656 6.3814 | −0.323 | 0.0938 |
| Our DFT code | r2scan+rvv10 (spin) | 500 | Ni8N8H16Br8 | 12.364 | 24 | −72432.04099 | 5.4799 6.4504 | −0.460 | 0.0940 |
| Our DFT code | r2scan+rvv10 (spin) | 500 | Ni8N8H16Br8 | 12.364 | 24 | −72431.84620 | 5.6036 6.2972 | −0.273 | 0.0945 |
| Our DFT code | r2scan+rvv10 (spin) | 500 | Ni4N4H8Br4 | 12.364 | 38 | −36215.94384 | 5.5872 6.3283 | −0.304 | 0.1201 |
| Our DFT code | r2scan+rvv10 (spin) | 500 | Ni8N8H16Br8 | 12.364 | 18 | −72431.84612 | 5.5880 6.1837 | −0.230 | 0.0388 |
| Our DFT code | r2scan+rvv10 (spin) | 500 | Ni4N4H8Br4 | 12.364 | 27 | −36215.92309 | 5.5829 6.1838 | −0.230 | 0.0388 |
| Our DFT code | r2scan+rvv10 (spin) | 500 | Ni8N8H16Br8 | 12.364 | 24 | −72431.84609 | 5.5884 6.1837 | −0.230 | 0.0388 |

Further known sources of error: the PAW files or their frozen cores.
